# Ordering by a cluster expansion and Monte Carlo: BaMgZnCd2O5

DFT here is VASP in r²SCAN+rVV10.

## The cells

The lattice of BaMgZnCd2O5 (F3), in its primitive cell (Å, degrees and fractional coordinates), with the shared sites' fillings Mg 0.25, Zn 0.25, Cd 0.5
Cmmm; a 3.537, b 4.486, c 26.317, α 85.1, β 90.0, γ 90.0
Mg/Zn/Cd 0.500 0.792 0.415
O 0.500 0.833 0.335
Mg/Zn/Cd 0.500 0.331 0.338
O 0.000 0.895 0.210
Mg/Zn/Cd 0.000 0.270 0.459
O 0.000 0.771 0.458
Mg/Zn/Cd 0.000 0.855 0.290
O 0.000 0.354 0.292
Ba 0.500 0.396 0.209
O 0.500 0.291 0.418
Mg/Zn/Cd 0.500 0.460 0.079
O 0.500 0.500 0.000
Ba 0.000 0.000 0.000
O 0.000 0.562 0.875
Mg/Zn/Cd 0.000 0.934 0.131
O 0.000 0.438 0.125
Mg/Zn/Cd 0.500 0.540 0.921
O 0.500 0.042 0.916
Mg/Zn/Cd 0.000 0.066 0.869
O 0.500 0.958 0.084
Mg/Zn/Cd 0.000 0.145 0.710
O 0.500 0.167 0.665
Mg/Zn/Cd 0.500 0.669 0.662
O 0.000 0.229 0.542
Ba 0.500 0.604 0.791
O 0.000 0.105 0.790
Mg/Zn/Cd 0.500 0.208 0.585
O 0.500 0.709 0.582
Mg/Zn/Cd 0.000 0.730 0.541
O 0.000 0.646 0.708
These earlier DFT states of the polymorph couldn't be matched to this lattice, so the fit and its Monte Carlo leave them out. Their energies from the lowest ordering on it, in meV per atom, are F2-1 3.72, F2-194 14.23, F2-486 18.42

The last line of VASP's OSZICAR on the fine mesh, in eV for the primitive cell
S1, 60 atoms: 1 F= -.76885581E+03 E0= -.76885581E+03  d E =-.493684E-12
O2, 30 atoms: 1 F= -.38427540E+03 E0= -.38427540E+03  d E =-.417337E-16
F3-229, 60 atoms: 1 F= -.76853858E+03 E0= -.76853858E+03  d E =-.610199E-18
F3-438, 60 atoms: 1 F= -.76832869E+03 E0= -.76832869E+03  d E =-.602927E-22
O5, 30 atoms: 1 F= -.38415739E+03 E0= -.38415739E+03  d E =-.158606E-21
O6, 30 atoms: 1 F= -.38414581E+03 E0= -.38414581E+03  d E =-.177618E-21
F3-600, 60 atoms: 1 F= -.76813934E+03 E0= -.76813934E+03  d E =-.344314E-13
O8, 60 atoms: 1 F= -.76800838E+03 E0= -.76800838E+03  d E =-.891381E-13
O9, 30 atoms: 1 F= -.38397345E+03 E0= -.38397345E+03  d E =-.418208E-19
O10, 30 atoms: 1 F= -.38396710E+03 E0= -.38396710E+03  d E =-.116846E-20
O11, 60 atoms: 1 F= -.76792374E+03 E0= -.76792374E+03  d E =-.162010E-27
O12, 30 atoms: 1 F= -.38396142E+03 E0= -.38396142E+03  d E =-.114101E-14
O13, 30 atoms: 1 F= -.38392483E+03 E0= -.38392483E+03  d E =-.151854E-16
O14, 30 atoms: 1 F= -.38391957E+03 E0= -.38391957E+03  d E =-.285771E-18
O15, 30 atoms: 1 F= -.38391195E+03 E0= -.38391195E+03  d E =-.157543E-30
O16, 30 atoms: 1 F= -.38388855E+03 E0= -.38388855E+03  d E =-.458996E-21
O17, 30 atoms: 1 F= -.38386210E+03 E0= -.38386210E+03  d E =-.166607E-20
O18, 30 atoms: 1 F= -.38384736E+03 E0= -.38384736E+03  d E =-.130152E-12
O19, 30 atoms: 1 F= -.38384592E+03 E0= -.38384592E+03  d E =-.984057E-24
O20, 30 atoms: 1 F= -.38381720E+03 E0= -.38381720E+03  d E =-.493091E-16
O21, 30 atoms: 1 F= -.38381332E+03 E0= -.38381332E+03  d E =-.138909E-20
O22, 30 atoms: 1 F= -.38381101E+03 E0= -.38381101E+03  d E =-.139769E-21
O23, 30 atoms: 1 F= -.38380828E+03 E0= -.38380828E+03  d E =-.289909E-17
O24, 30 atoms: 1 F= -.38375600E+03 E0= -.38375600E+03  d E =-.243059E-12
O25, 30 atoms: 1 F= -.38374053E+03 E0= -.38374053E+03  d E =-.541348E-19
O26, 30 atoms: 1 F= -.38373497E+03 E0= -.38373497E+03  d E =-.481920E-16
O27, 30 atoms: 1 F= -.38373006E+03 E0= -.38373006E+03  d E =-.101142E-19
O28, 30 atoms: 1 F= -.38372924E+03 E0= -.38372924E+03  d E =-.122498E-10
O29, 30 atoms: 1 F= -.38370886E+03 E0= -.38370886E+03  d E =-.751990E-23
O30, 30 atoms: 1 F= -.38370748E+03 E0= -.38370748E+03  d E =-.661331E-23
O31, 30 atoms: 1 F= -.38369992E+03 E0= -.38369992E+03  d E =-.304716E-17
O32, 30 atoms: 1 F= -.38368870E+03 E0= -.38368870E+03  d E =-.314857E-13
O33, 30 atoms: 1 F= -.38367065E+03 E0= -.38367065E+03  d E =-.169774E-21
O34, 30 atoms: 1 F= -.38363448E+03 E0= -.38363448E+03  d E =-.102019E-25
O35, 30 atoms: 1 F= -.38363224E+03 E0= -.38363224E+03  d E =-.319982E-25
O36, 30 atoms: 1 F= -.38359678E+03 E0= -.38359678E+03  d E =-.656954E-20
O37, 30 atoms: 1 F= -.38347607E+03 E0= -.38347607E+03  d E =-.422061E-21
O38, 30 atoms: 1 F= -.38333218E+03 E0= -.38333218E+03  d E =-.117805E-19

Orderings in DFT, in meV per atom from the lowest. Those without an earlier name are named O with their rank
| Ordering | Atoms | Space group | Volume (Å³/atom) | Gap in r²SCAN+rVV10 (eV) | DFT | Predicted with it left out |
| --- | --- | --- | --- | --- | --- | --- |
| S1 | 60 | P1 | 13.93 | 0.832 | 0.00 | 1.53 |
| O2 | 30 | Cm | 13.89 | 0.696 | 5.08 | 5.54 |
| F3-229 | 60 | P1 | 13.94 | 0.886 | 5.29 | 7.75 |
| F3-438 | 60 | P1 | 13.93 | 0.929 | 8.79 | 9.05 |
| O5 | 30 | P1 | 13.89 | 0.578 | 9.02 | 8.73 |
| O6 | 30 | Cm | 13.88 | 0.792 | 9.40 | 9.49 |
| F3-600 | 60 | P1 | 13.93 | 0.847 | 11.94 | 11.53 |
| O8 | 60 | P1 | 13.93 | 1.181 | 14.12 | 12.77 |
| O9 | 30 | P1 | 13.94 | 0.467 | 15.15 | 14.74 |
| O10 | 30 | Pm | 13.90 | 0.801 | 15.36 | 14.30 |
| O11 | 60 | P1 | 13.92 | 1.027 | 15.53 | 15.25 |
| O12 | 30 | Cm | 13.92 | 0.450 | 15.55 | 15.61 |
| O13 | 30 | Cm | 13.93 | 0.666 | 16.77 | 16.44 |
| O14 | 30 | P1 | 13.94 | 0.782 | 16.94 | 16.91 |
| O15 | 30 | Cm | 13.93 | 0.359 | 17.20 | 15.79 |
| O16 | 30 | P1 | 13.93 | 0.936 | 17.98 | 19.43 |
| O17 | 30 | Cm | 13.89 | 0.405 | 18.86 | 19.50 |
| O18 | 30 | P1 | 13.90 | 0.763 | 19.35 | 19.01 |
| O19 | 30 | P1 | 13.96 | 0.784 | 19.40 | 17.06 |
| O20 | 30 | P1 | 13.95 | 0.382 | 20.36 | 20.20 |
| O21 | 30 | P1 | 13.93 | 0.443 | 20.49 | 21.03 |
| O22 | 30 | Cm | 13.90 | 0.714 | 20.56 | 20.80 |
| O23 | 30 | Cm | 13.94 | 0.793 | 20.65 | 21.11 |
| O24 | 30 | Cm | 13.90 | 0.777 | 22.40 | 22.06 |
| O25 | 30 | Cm | 13.91 | 0.585 | 22.91 | 24.05 |
| O26 | 30 | P1 | 13.94 | 0.622 | 23.10 | 21.97 |
| O27 | 30 | P1 | 13.93 | 0.574 | 23.26 | 23.01 |
| O28 | 30 | Cm | 13.96 | 0.647 | 23.29 | 23.79 |
| O29 | 30 | P1 | 13.93 | 0.848 | 23.97 | 20.67 |
| O30 | 30 | Cm | 13.94 | 0.498 | 24.01 | 23.71 |
| O31 | 30 | Cm | 13.93 | 0.543 | 24.27 | 25.20 |
| O32 | 30 | Cm | 13.94 | 0.595 | 24.64 | 24.71 |
| O33 | 30 | P1 | 13.91 | 0.662 | 25.24 | 24.75 |
| O34 | 30 | P1 | 13.92 | 0.407 | 26.45 | 27.38 |
| O35 | 30 | Cm | 13.93 | 0.446 | 26.52 | 26.28 |
| O36 | 30 | Cm | 13.95 | 0.716 | 27.70 | 29.04 |
| O37 | 30 | P1 | 13.93 | 0.856 | 31.73 | 30.70 |
| O38 | 30 | P1 | 13.96 | 0.283 | 36.52 | 38.58 |

## The lowest new orderings as DFT relaxed them

O2: a 3.514, b 4.471, c 26.611, α 94.8, β 90.0, γ 90.0
Zn 0.499 0.793 0.582
O 0.499 0.832 0.657
Mg 0.499 0.328 0.652
O 0.999 0.887 0.770
Mg 0.999 0.274 0.545
O 0.999 0.777 0.547
Zn 1.000 0.849 0.695
O 0.999 0.347 0.689
Ba 0.498 0.388 0.772
O 0.499 0.293 0.579
Cd 0.496 0.458 0.912
O 0.491 0.499 0.994
Ba 0.994 0.999 0.994
O 0.995 0.569 0.133
Cd 0.997 0.929 0.853
O 0.997 0.430 0.856
Cd 0.495 0.541 0.078
O 0.496 0.042 0.079
Cd 0.996 0.070 0.135
O 0.497 0.957 0.909
Cd 0.997 0.154 0.302
O 0.497 0.182 0.358
Cd 0.496 0.680 0.355
O 0.998 0.238 0.470
Ba 0.496 0.611 0.217
O 0.998 0.112 0.219
Mg 0.498 0.220 0.435
O 0.498 0.722 0.438
Zn 0.998 0.738 0.472
O 0.996 0.653 0.300
Energy 5.08 meV per atom.

O5: a 3.516, b 4.467, c 26.620, α 94.8, β 89.8, γ 90.0
Cd 0.485 0.791 0.577
O 0.508 0.834 0.663
Cd 0.509 0.334 0.663
O 0.002 0.905 0.801
Cd 0.986 0.265 0.526
O 0.987 0.763 0.522
Cd 0.007 0.861 0.718
O 0.007 0.361 0.718
Ba 0.504 0.401 0.802
O 0.485 0.292 0.579
Zn 0.501 0.459 0.922
O 0.505 0.503 0.996
Ba 0.000 0.999 0.996
O 0.996 0.569 0.134
Zn 0.002 0.935 0.875
O 0.002 0.451 0.885
Cd 0.496 0.542 0.079
O 0.497 0.043 0.081
Cd 0.996 0.071 0.137
O 0.501 0.964 0.913
Mg 0.995 0.150 0.296
O 0.494 0.169 0.332
Mg 0.494 0.671 0.338
O 0.993 0.224 0.442
Ba 0.495 0.611 0.217
O 0.996 0.113 0.221
Zn 0.494 0.206 0.407
O 0.494 0.708 0.411
Mg 0.993 0.725 0.446
O 0.995 0.653 0.301
Energy 9.02 meV per atom.

O6: a 3.514, b 4.471, c 26.598, α 94.8, β 90.0, γ 90.0
Cd 0.497 0.796 0.587
O 0.498 0.838 0.672
Mg 0.498 0.335 0.665
O 0.998 0.894 0.784
Cd 0.998 0.271 0.537
O 0.997 0.769 0.533
Zn 0.998 0.856 0.709
O 0.998 0.353 0.702
Ba 0.499 0.395 0.786
O 0.498 0.297 0.591
Cd 0.499 0.465 0.925
O 0.496 0.506 0.008
Ba 0.998 0.007 0.008
O 0.998 0.561 0.119
Cd 1.000 0.936 0.867
O 1.000 0.437 0.870
Zn 0.498 0.544 0.081
O 0.498 0.047 0.091
Zn 0.998 0.069 0.129
O 0.500 0.964 0.923
Cd 0.995 0.146 0.287
O 0.495 0.174 0.342
Cd 0.495 0.673 0.340
O 0.995 0.229 0.453
Ba 0.496 0.605 0.202
O 0.996 0.104 0.203
Mg 0.495 0.212 0.418
O 0.495 0.714 0.423
Mg 0.995 0.731 0.457
O 0.995 0.645 0.285
Energy 9.40 meV per atom.

O9: a 3.532, b 4.477, c 26.540, α 94.8, β 90.0, γ 90.0
Cd 0.492 0.786 0.568
O 0.502 0.828 0.652
Cd 0.502 0.326 0.648
O 0.009 0.896 0.789
Mg 0.993 0.262 0.521
O 0.993 0.764 0.520
Cd 0.002 0.855 0.705
O 0.001 0.354 0.703
Ba 0.503 0.396 0.788
O 0.493 0.283 0.561
Cd 0.498 0.466 0.928
O 0.471 0.508 0.011
Ba 0.992 0.009 0.013
O 0.997 0.574 0.143
Cd 0.001 0.938 0.872
O 0.998 0.439 0.873
Cd 0.498 0.549 0.093
O 0.499 0.055 0.105
Zn 0.998 0.077 0.148
O 0.502 0.967 0.928
Mg 0.998 0.151 0.298
O 0.498 0.171 0.334
Zn 0.498 0.669 0.338
O 0.996 0.227 0.446
Ba 0.497 0.612 0.220
O 0.998 0.114 0.222
Mg 0.496 0.205 0.410
O 0.496 0.711 0.412
Zn 0.997 0.722 0.446
O 0.998 0.655 0.302
Energy 15.15 meV per atom.

O10: a 3.522, b 4.480, c 26.518, α 94.8, β 90.0, γ 90.0
Cd 0.498 0.796 0.588
O 0.498 0.838 0.673
Zn 0.497 0.334 0.665
O 0.998 0.893 0.782
Cd 0.998 0.270 0.537
O 0.998 0.769 0.534
Mg 0.998 0.855 0.707
O 0.998 0.353 0.703
Ba 0.499 0.394 0.786
O 0.498 0.297 0.590
Cd 0.499 0.464 0.924
O 0.497 0.506 0.008
Ba 0.998 0.005 0.006
O 0.997 0.564 0.120
Cd 0.999 0.935 0.865
O 0.999 0.436 0.869
Zn 0.498 0.544 0.082
O 0.497 0.049 0.091
Mg 0.997 0.068 0.128
O 0.499 0.963 0.922
Cd 0.995 0.146 0.287
O 0.495 0.174 0.343
Cd 0.495 0.673 0.341
O 0.996 0.229 0.453
Ba 0.496 0.605 0.204
O 0.996 0.105 0.203
Mg 0.496 0.212 0.419
O 0.496 0.715 0.424
Zn 0.996 0.732 0.458
O 0.995 0.646 0.286
Energy 15.36 meV per atom.

O12: a 3.518, b 4.466, c 26.666, α 94.8, β 89.9, γ 90.0
Cd 0.492 0.788 0.570
O 0.502 0.829 0.655
Cd 0.501 0.327 0.651
O 0.008 0.897 0.791
Mg 0.993 0.265 0.525
O 0.993 0.763 0.522
Cd 0.001 0.856 0.708
O 1.000 0.356 0.708
Ba 0.502 0.398 0.792
O 0.493 0.284 0.565
Zn 0.498 0.465 0.926
O 0.497 0.502 0.999
Ba 0.997 0.003 0.001
O 0.996 0.572 0.138
Cd 0.999 0.938 0.873
O 0.998 0.444 0.883
Cd 0.497 0.544 0.083
O 0.497 0.046 0.086
Cd 0.996 0.074 0.141
O 0.498 0.964 0.923
Zn 0.997 0.155 0.300
O 0.496 0.170 0.338
Mg 0.496 0.675 0.342
O 0.995 0.226 0.450
Ba 0.496 0.614 0.222
O 0.997 0.115 0.225
Zn 0.496 0.211 0.413
O 0.496 0.709 0.415
Mg 0.995 0.728 0.448
O 0.997 0.654 0.305
Energy 15.55 meV per atom.

O13: a 3.532, b 4.479, c 26.501, α 94.9, β 90.0, γ 90.0
Mg 0.499 0.790 0.575
O 0.499 0.827 0.651
Cd 0.500 0.329 0.654
O 0.999 0.898 0.792
Zn 0.999 0.272 0.538
O 0.999 0.771 0.540
Cd 0.999 0.856 0.708
O 0.999 0.356 0.708
Ba 0.498 0.398 0.792
O 0.499 0.287 0.571
Cd 0.497 0.463 0.921
O 0.498 0.504 0.003
Ba 0.997 0.002 0.998
O 0.996 0.562 0.118
Zn 0.997 0.936 0.866
O 0.998 0.438 0.870
Mg 0.497 0.542 0.077
O 0.496 0.042 0.078
Cd 0.996 0.068 0.130
O 0.498 0.957 0.908
Cd 0.994 0.151 0.296
O 0.494 0.178 0.351
Cd 0.493 0.677 0.349
O 0.998 0.233 0.462
Ba 0.495 0.608 0.211
O 0.995 0.109 0.213
Zn 0.498 0.216 0.428
O 0.498 0.718 0.432
Mg 0.998 0.735 0.465
O 0.994 0.649 0.293
Energy 16.77 meV per atom.

O14: a 3.536, b 4.506, c 26.345, α 94.8, β 90.0, γ 90.0
Zn 0.498 0.804 0.580
O 0.498 0.836 0.660
Cd 0.498 0.335 0.654
O 0.997 0.893 0.777
Mg 0.998 0.284 0.540
O 0.998 0.760 0.546
Mg 0.998 0.858 0.701
O 0.998 0.357 0.704
Ba 0.497 0.397 0.783
O 0.498 0.273 0.572
Zn 0.498 0.461 0.915
O 0.496 0.497 0.989
Ba 0.997 0.998 0.990
O 0.997 0.566 0.129
Cd 0.998 0.935 0.860
O 0.998 0.441 0.873
Cd 0.497 0.538 0.073
O 0.497 0.040 0.076
Cd 0.996 0.067 0.131
O 0.498 0.959 0.911
Cd 0.997 0.150 0.299
O 0.497 0.177 0.355
Cd 0.497 0.677 0.352
O 0.998 0.221 0.466
Ba 0.496 0.608 0.213
O 0.994 0.109 0.215
Mg 0.498 0.225 0.431
O 0.498 0.706 0.436
Zn 0.998 0.749 0.469
O 0.997 0.650 0.298
Energy 16.94 meV per atom.

O15: a 3.541, b 4.472, c 26.484, α 94.8, β 90.0, γ 90.0
Mg 0.498 0.799 0.594
O 0.499 0.837 0.669
Zn 0.499 0.334 0.663
O 0.999 0.893 0.780
Mg 0.998 0.279 0.555
O 0.998 0.783 0.560
Mg 0.999 0.855 0.704
O 0.999 0.352 0.699
Ba 0.499 0.394 0.783
O 0.498 0.297 0.588
Cd 0.499 0.457 0.909
O 0.476 0.498 0.992
Ba 0.993 0.998 0.990
O 0.997 0.567 0.129
Zn 1.000 0.930 0.855
O 0.998 0.432 0.859
Cd 0.497 0.540 0.075
O 0.499 0.040 0.075
Cd 0.998 0.068 0.132
O 0.500 0.951 0.897
Zn 0.999 0.147 0.291
O 0.499 0.169 0.333
Cd 0.499 0.673 0.341
O 0.997 0.241 0.478
Ba 0.498 0.609 0.214
O 0.998 0.110 0.216
Cd 0.497 0.214 0.423
O 0.497 0.715 0.425
Cd 0.997 0.741 0.477
O 0.998 0.648 0.291
Energy 17.20 meV per atom.

O16: a 3.528, b 4.500, c 26.420, α 94.9, β 90.0, γ 90.0
Cd 0.499 0.796 0.583
O 0.498 0.826 0.667
Zn 0.498 0.334 0.656
O 0.000 0.887 0.776
Mg 0.998 0.274 0.540
O 0.999 0.770 0.535
Zn 0.998 0.858 0.701
O 0.998 0.340 0.693
Ba 0.500 0.392 0.777
O 0.498 0.293 0.579
Cd 0.498 0.461 0.917
O 0.484 0.502 1.000
Ba 0.995 0.003 0.000
O 0.997 0.572 0.138
Cd 1.000 0.932 0.859
O 0.998 0.433 0.861
Cd 0.496 0.544 0.083
O 0.498 0.045 0.085
Cd 0.997 0.073 0.141
O 0.501 0.960 0.915
Mg 0.997 0.153 0.300
O 0.497 0.170 0.333
Zn 0.497 0.674 0.343
O 0.997 0.235 0.465
Ba 0.497 0.614 0.222
O 0.997 0.115 0.225
Cd 0.497 0.211 0.416
O 0.497 0.713 0.420
Mg 0.997 0.734 0.460
O 0.997 0.657 0.306
Energy 17.98 meV per atom.

O17: a 3.512, b 4.468, c 26.645, α 94.8, β 89.9, γ 90.0
Cd 0.504 0.802 0.598
O 0.501 0.843 0.682
Mg 0.501 0.341 0.674
O 0.999 0.900 0.794
Cd 0.005 0.275 0.545
O 0.005 0.775 0.544
Zn 0.001 0.864 0.719
O 0.001 0.358 0.711
Ba 0.499 0.401 0.794
O 0.503 0.303 0.600
Zn 0.498 0.461 0.915
O 0.498 0.497 0.989
Ba 0.997 0.997 0.990
O 0.995 0.565 0.127
Mg 0.999 0.937 0.868
O 0.999 0.441 0.876
Cd 0.496 0.538 0.072
O 0.496 0.039 0.074
Cd 0.996 0.067 0.130
O 0.498 0.955 0.905
Mg 0.995 0.146 0.289
O 0.494 0.163 0.323
Zn 0.495 0.667 0.330
O 0.989 0.232 0.460
Ba 0.495 0.607 0.210
O 0.995 0.109 0.214
Cd 0.489 0.205 0.406
O 0.491 0.705 0.405
Cd 0.989 0.732 0.460
O 0.995 0.648 0.293
Energy 18.86 meV per atom.

O18: a 3.515, b 4.480, c 26.572, α 94.8, β 90.0, γ 90.0
Cd 0.499 0.796 0.588
O 0.497 0.839 0.672
Zn 0.496 0.334 0.665
O 0.997 0.893 0.783
Cd 0.999 0.271 0.537
O 0.998 0.769 0.534
Zn 0.996 0.855 0.708
O 0.997 0.353 0.702
Ba 0.498 0.394 0.785
O 0.499 0.297 0.591
Cd 0.499 0.464 0.925
O 0.497 0.506 0.008
Ba 0.998 0.005 0.005
O 0.997 0.562 0.120
Cd 0.999 0.935 0.866
O 0.999 0.436 0.869
Mg 0.497 0.544 0.082
O 0.497 0.048 0.090
Mg 0.997 0.067 0.128
O 0.499 0.963 0.921
Cd 0.996 0.146 0.287
O 0.496 0.174 0.342
Cd 0.496 0.674 0.342
O 0.997 0.229 0.453
Ba 0.496 0.606 0.205
O 0.996 0.104 0.203
Zn 0.497 0.212 0.418
O 0.497 0.715 0.424
Mg 0.997 0.732 0.458
O 0.996 0.647 0.287
Energy 19.35 meV per atom.

O19: a 3.531, b 4.501, c 26.448, α 94.9, β 90.0, γ 90.0
Zn 0.498 0.796 0.572
O 0.500 0.817 0.646
Zn 0.500 0.331 0.646
O 0.015 0.891 0.778
Zn 0.997 0.280 0.537
O 0.998 0.761 0.538
Cd 0.000 0.850 0.695
O 0.999 0.345 0.688
Ba 0.501 0.391 0.778
O 0.498 0.278 0.571
Cd 0.496 0.462 0.918
O 0.480 0.504 0.001
Ba 0.993 0.004 0.002
O 0.995 0.573 0.139
Cd 0.998 0.933 0.861
O 0.995 0.433 0.862
Cd 0.495 0.546 0.084
O 0.497 0.047 0.087
Cd 0.996 0.075 0.143
O 0.499 0.961 0.917
Mg 0.996 0.156 0.303
O 0.496 0.176 0.346
Cd 0.496 0.679 0.350
O 0.998 0.223 0.461
Ba 0.496 0.615 0.222
O 0.996 0.117 0.227
Mg 0.498 0.221 0.426
O 0.498 0.710 0.432
Mg 0.998 0.742 0.464
O 0.996 0.653 0.301
Energy 19.40 meV per atom.

O20: a 3.534, b 4.477, c 26.548, α 94.9, β 89.9, γ 90.0
Zn 0.500 0.801 0.590
O 0.500 0.836 0.666
Zn 0.500 0.335 0.660
O 0.999 0.891 0.777
Mg 0.001 0.282 0.554
O 0.001 0.778 0.554
Mg 1.000 0.854 0.702
O 1.000 0.351 0.696
Ba 0.499 0.390 0.778
O 0.500 0.295 0.587
Cd 0.497 0.455 0.907
O 0.481 0.496 0.989
Ba 0.993 0.996 0.988
O 0.994 0.565 0.127
Mg 0.998 0.928 0.853
O 0.997 0.430 0.856
Cd 0.495 0.538 0.072
O 0.497 0.038 0.072
Cd 0.996 0.066 0.128
O 0.498 0.949 0.894
Cd 0.994 0.150 0.295
O 0.494 0.176 0.348
Cd 0.494 0.678 0.352
O 1.000 0.242 0.481
Ba 0.496 0.608 0.212
O 0.000 0.108 0.211
Cd 0.501 0.220 0.433
O 0.500 0.722 0.439
Zn 0.999 0.744 0.479
O 0.994 0.650 0.296
Energy 20.36 meV per atom.

O21: a 3.534, b 4.479, c 26.498, α 94.9, β 89.9, γ 90.0
Cd 0.492 0.798 0.591
O 0.502 0.842 0.680
Cd 0.503 0.339 0.672
O 0.001 0.897 0.796
Cd 0.992 0.271 0.536
O 0.993 0.770 0.535
Zn 0.001 0.867 0.722
O 0.002 0.361 0.722
Ba 0.501 0.408 0.800
O 0.491 0.297 0.588
Zn 0.500 0.471 0.921
O 0.499 0.496 0.994
Ba 0.999 0.002 0.990
O 0.998 0.557 0.110
Zn 1.000 0.947 0.870
O 1.000 0.431 0.884
Mg 0.498 0.538 0.069
O 0.498 0.036 0.070
Cd 0.997 0.063 0.121
O 0.500 0.942 0.907
Cd 0.996 0.147 0.288
O 0.495 0.174 0.343
Cd 0.495 0.673 0.341
O 0.994 0.229 0.453
Ba 0.496 0.604 0.202
O 0.996 0.105 0.205
Mg 0.495 0.212 0.419
O 0.495 0.715 0.425
Mg 0.994 0.732 0.459
O 0.996 0.645 0.286
Energy 20.49 meV per atom.

O22: a 3.513, b 4.472, c 26.641, α 94.8, β 90.0, γ 90.0
Mg 0.499 0.798 0.592
O 0.500 0.837 0.668
Mg 0.500 0.335 0.665
O 0.000 0.894 0.781
Cd 1.000 0.274 0.543
O 1.000 0.779 0.553
Zn 0.000 0.856 0.706
O 0.000 0.354 0.702
Ba 0.500 0.395 0.785
O 0.500 0.299 0.592
Cd 0.500 0.465 0.923
O 0.490 0.506 0.006
Ba 0.996 0.006 0.006
O 0.997 0.560 0.117
Cd 1.000 0.936 0.865
O 1.000 0.437 0.868
Zn 0.497 0.543 0.079
O 0.498 0.046 0.090
Zn 0.998 0.067 0.127
O 0.499 0.964 0.921
Cd 0.995 0.144 0.285
O 0.495 0.172 0.341
Cd 0.495 0.670 0.337
O 0.992 0.230 0.457
Ba 0.496 0.602 0.200
O 0.998 0.102 0.201
Mg 0.493 0.211 0.417
O 0.492 0.711 0.419
Cd 0.992 0.736 0.467
O 0.995 0.643 0.282
Energy 20.56 meV per atom.

## Every temperature

Canonical Monte Carlo (mchammer), cooling 16 boxes of 12×6×2 cells with 1728 shared sites, for about 79 kept sweeps at each temperature. Energies are from the lowest ordering in DFT, and ± is the standard error over the boxes. Vibrations are left out. The random limit has 24.57 meV per atom (its height over that ordering's fitted energy varies by ± 0.67 over refits), and an entropy of 0.4159 k per atom, from which the rest is integrated. Its error grows on cooling, and can take it below zero
| T (K) | Energy (meV/atom) | Heat capacity (k per shared site) | Entropy (k/atom) | Free energy (meV/atom) |
| --- | --- | --- | --- | --- |
| 40000 | 24.17 ± 0.02 | 0.000 ± 0.000 | 0.4158 | −1409.17 |
| 16000 | 23.65 ± 0.03 | 0.002 ± 0.000 | 0.4156 | −549.32 |
| 9000 | 22.90 ± 0.01 | 0.005 ± 0.000 | 0.4148 | −298.81 |
| 6000 | 22.06 ± 0.02 | 0.012 ± 0.001 | 0.4135 | −191.71 |
| 4000 | 20.91 ± 0.02 | 0.024 ± 0.002 | 0.4107 | −120.65 |
| 3000 | 19.83 ± 0.02 | 0.041 ± 0.002 | 0.4070 | −85.39 |
| 2400 | 18.70 ± 0.02 | 0.069 ± 0.004 | 0.4021 | −64.46 |
| 2000 | 17.62 ± 0.02 | 0.087 ± 0.004 | 0.3964 | −50.69 |
| 1700 | 16.56 ± 0.02 | 0.115 ± 0.006 | 0.3897 | −40.52 |
| 1450 | 15.36 ± 0.02 | 0.143 ± 0.008 | 0.3808 | −32.22 |
| 1200 | 13.70 ± 0.03 | 0.200 ± 0.010 | 0.3661 | −24.16 |
| 1050 | 12.46 ± 0.02 | 0.284 ± 0.014 | 0.3532 | −19.50 |
| 900 | 10.98 ± 0.03 | 0.312 ± 0.033 | 0.3355 | −15.04 |
| 780 | 9.50 ± 0.02 | 0.342 ± 0.009 | 0.3150 | −11.67 |
| 680 | 8.12 ± 0.02 | 0.423 ± 0.024 | 0.2929 | −9.05 |
| 600 | 6.94 ± 0.02 | 0.462 ± 0.014 | 0.2714 | −7.10 |
| 573 | 6.48 ± 0.02 | 0.439 ± 0.021 | 0.2624 | −6.47 |
| 550 | 6.09 ± 0.01 | 0.440 ± 0.022 | 0.2542 | −5.96 |
| 520 | 5.55 ± 0.02 | 0.487 ± 0.028 | 0.2426 | −5.32 |
| 504 | 5.33 ± 0.02 | 0.505 ± 0.024 | 0.2375 | −4.99 |
| 481 | 4.87 ± 0.02 | 0.549 ± 0.029 | 0.2267 | −4.53 |
| 450 | 4.21 ± 0.03 | 0.601 ± 0.039 | 0.2102 | −3.94 |
| 435 | 3.88 ± 0.05 | 0.607 ± 0.035 | 0.2015 | −3.68 |
| 412 | 3.30 ± 0.05 | 0.508 ± 0.050 | 0.1857 | −3.29 |
| 390 | 2.74 ± 0.02 | 0.438 ± 0.038 | 0.1695 | −2.96 |
| 366 | 2.33 ± 0.02 | 0.400 ± 0.044 | 0.1569 | −2.62 |
| 340 | 1.98 ± 0.02 | 0.309 ± 0.048 | 0.1453 | −2.28 |
| 300 | 1.58 ± 0.01 | 0.173 ± 0.017 | 0.1309 | −1.80 |
| 260 | 1.31 ± 0.02 | 0.121 ± 0.007 | 0.1196 | −1.37 |
| 225 | 1.06 ± 0.01 | 0.121 ± 0.011 | 0.1076 | −1.03 |
| 195 | 0.86 ± 0.02 | 0.133 ± 0.014 | 0.0963 | −0.76 |
| 170 | 0.67 ± 0.01 | 0.152 ± 0.017 | 0.0846 | −0.57 |
| 145 | 0.50 ± 0.01 | 0.120 ± 0.010 | 0.0715 | −0.40 |
| 125 | 0.39 ± 0.01 | 0.102 ± 0.010 | 0.0620 | −0.28 |
| 105 | 0.31 ± 0.01 | 0.062 ± 0.006 | 0.0540 | −0.18 |
| 90 | 0.26 ± 0.01 | 0.062 ± 0.005 | 0.0484 | −0.11 |
| 75 | 0.22 ± 0.01 | 0.065 ± 0.006 | 0.0420 | −0.05 |
| 62 | 0.17 ± 0.01 | 0.057 ± 0.006 | 0.0346 | −0.01 |
| 50 | 0.14 ± 0.01 | 0.035 ± 0.010 | 0.0271 | 0.02 |
| 40 | 0.12 ± 0.01 | 0.031 ± 0.008 | 0.0225 | 0.04 |

Order of Mg/Zn/Cd in those boxes. α is the Warren–Cowley parameter of a shell, with its number of neighbours: negative where unlike neighbours are commoner than by chance. The strongest wave's share of the occupations' variance, and the correlation beyond a quarter of the box along each axis (a root mean square), are near 0 without long-range order. Both leave out the order that comes from each element's preference for kinds of site, which the next table has, so they are also 0 in a crystal that is fully ordered in that way
| T (K) | α at 3.11 Å (5) | α at 3.54 Å (2) | α at 3.70 Å (2) | α at 4.16 Å (0.5) | α at 4.49 Å (2) | Strongest wave | Far along a | Far along b | Far along c |
| --- | --- | --- | --- | --- | --- | --- | --- | --- | --- |
| 40000 | 0.002 | −0.004 | −0.003 | −0.004 | −0.003 | 0.022 | 0.02 | 0.02 | 0.02 |
| 16000 | 0.008 | −0.004 | −0.014 | 0.002 | −0.006 | 0.022 | 0.02 | 0.02 | 0.02 |
| 9000 | 0.013 | −0.007 | −0.020 | −0.009 | −0.006 | 0.022 | 0.02 | 0.02 | 0.02 |
| 6000 | 0.021 | −0.005 | −0.032 | −0.006 | −0.008 | 0.022 | 0.02 | 0.02 | 0.02 |
| 4000 | 0.032 | −0.001 | −0.041 | −0.003 | −0.004 | 0.022 | 0.02 | 0.02 | 0.02 |
| 3000 | 0.044 | 0.002 | −0.051 | −0.004 | −0.001 | 0.022 | 0.02 | 0.02 | 0.02 |
| 2400 | 0.054 | 0.011 | −0.066 | 0.004 | 0.005 | 0.022 | 0.02 | 0.02 | 0.02 |
| 2000 | 0.068 | 0.020 | −0.070 | 0.014 | 0.014 | 0.022 | 0.02 | 0.02 | 0.02 |
| 1700 | 0.083 | 0.031 | −0.079 | 0.028 | 0.027 | 0.022 | 0.02 | 0.02 | 0.02 |
| 1450 | 0.100 | 0.053 | −0.090 | 0.044 | 0.043 | 0.021 | 0.02 | 0.02 | 0.02 |
| 1200 | 0.130 | 0.084 | −0.094 | 0.077 | 0.072 | 0.021 | 0.02 | 0.02 | 0.02 |
| 1050 | 0.148 | 0.107 | −0.100 | 0.106 | 0.099 | 0.020 | 0.02 | 0.02 | 0.02 |
| 900 | 0.179 | 0.149 | −0.103 | 0.154 | 0.142 | 0.020 | 0.02 | 0.02 | 0.02 |
| 780 | 0.211 | 0.195 | −0.100 | 0.212 | 0.185 | 0.020 | 0.02 | 0.02 | 0.02 |
| 680 | 0.245 | 0.240 | −0.095 | 0.268 | 0.230 | 0.020 | 0.02 | 0.02 | 0.02 |
| 600 | 0.278 | 0.286 | −0.084 | 0.322 | 0.279 | 0.021 | 0.02 | 0.02 | 0.02 |
| 573 | 0.290 | 0.302 | −0.079 | 0.343 | 0.297 | 0.022 | 0.02 | 0.02 | 0.02 |
| 550 | 0.302 | 0.320 | −0.075 | 0.360 | 0.315 | 0.025 | 0.02 | 0.03 | 0.02 |
| 520 | 0.319 | 0.343 | −0.068 | 0.382 | 0.340 | 0.027 | 0.02 | 0.03 | 0.02 |
| 504 | 0.326 | 0.352 | −0.066 | 0.391 | 0.351 | 0.030 | 0.02 | 0.04 | 0.03 |
| 481 | 0.342 | 0.374 | −0.059 | 0.407 | 0.374 | 0.036 | 0.03 | 0.05 | 0.03 |
| 450 | 0.364 | 0.406 | −0.052 | 0.423 | 0.411 | 0.055 | 0.05 | 0.07 | 0.05 |
| 435 | 0.375 | 0.424 | −0.049 | 0.431 | 0.429 | 0.070 | 0.06 | 0.09 | 0.06 |
| 412 | 0.396 | 0.457 | −0.041 | 0.439 | 0.464 | 0.110 | 0.10 | 0.12 | 0.10 |
| 390 | 0.416 | 0.491 | −0.036 | 0.442 | 0.500 | 0.159 | 0.15 | 0.16 | 0.16 |
| 366 | 0.429 | 0.511 | −0.033 | 0.447 | 0.524 | 0.182 | 0.18 | 0.18 | 0.18 |
| 340 | 0.440 | 0.526 | −0.032 | 0.452 | 0.544 | 0.196 | 0.19 | 0.20 | 0.20 |
| 300 | 0.450 | 0.538 | −0.033 | 0.457 | 0.566 | 0.209 | 0.21 | 0.21 | 0.21 |
| 260 | 0.453 | 0.534 | −0.037 | 0.461 | 0.574 | 0.214 | 0.21 | 0.21 | 0.22 |
| 225 | 0.455 | 0.529 | −0.038 | 0.463 | 0.590 | 0.219 | 0.22 | 0.21 | 0.21 |
| 195 | 0.454 | 0.520 | −0.043 | 0.465 | 0.599 | 0.222 | 0.22 | 0.21 | 0.22 |
| 170 | 0.450 | 0.506 | −0.045 | 0.466 | 0.597 | 0.225 | 0.23 | 0.21 | 0.23 |
| 145 | 0.445 | 0.496 | −0.049 | 0.466 | 0.601 | 0.228 | 0.25 | 0.21 | 0.22 |
| 125 | 0.441 | 0.491 | −0.054 | 0.466 | 0.602 | 0.232 | 0.26 | 0.21 | 0.23 |
| 105 | 0.438 | 0.488 | −0.055 | 0.467 | 0.604 | 0.234 | 0.27 | 0.22 | 0.23 |
| 90 | 0.435 | 0.485 | −0.056 | 0.467 | 0.605 | 0.237 | 0.27 | 0.22 | 0.23 |
| 75 | 0.433 | 0.481 | −0.058 | 0.467 | 0.602 | 0.239 | 0.27 | 0.23 | 0.23 |
| 62 | 0.433 | 0.474 | −0.058 | 0.467 | 0.594 | 0.241 | 0.28 | 0.24 | 0.23 |
| 50 | 0.435 | 0.467 | −0.059 | 0.467 | 0.589 | 0.242 | 0.30 | 0.24 | 0.24 |
| 40 | 0.438 | 0.466 | −0.058 | 0.467 | 0.590 | 0.244 | 0.30 | 0.25 | 0.25 |

The three sizes side by side, as 6×4×1 / 12×6×1 / 12×6×2 cells, with about 2667 / 256 / 79 kept sweeps at each temperature. A larger box whose energy stays above a smaller one's may have fallen out of equilibrium, and its entropy is then too high
| T (K) | Energy (meV/atom) | Heat capacity (k per shared site) | Strongest wave of Mg/Zn/Cd |
| --- | --- | --- | --- |
| 40000 | 24.23 / 24.21 / 24.17 | 0.00 / 0.00 / 0.00 | 0.11 / 0.04 / 0.02 |
| 16000 | 23.68 / 23.63 / 23.65 | 0.00 / 0.00 / 0.00 | 0.11 / 0.04 / 0.02 |
| 9000 | 22.94 / 22.92 / 22.90 | 0.01 / 0.01 / 0.00 | 0.11 / 0.04 / 0.02 |
| 6000 | 22.12 / 22.10 / 22.06 | 0.01 / 0.01 / 0.01 | 0.11 / 0.04 / 0.02 |
| 4000 | 20.95 / 20.92 / 20.91 | 0.02 / 0.02 / 0.02 | 0.11 / 0.04 / 0.02 |
| 3000 | 19.81 / 19.79 / 19.83 | 0.04 / 0.04 / 0.04 | 0.11 / 0.04 / 0.02 |
| 2400 | 18.72 / 18.69 / 18.70 | 0.06 / 0.06 / 0.07 | 0.11 / 0.04 / 0.02 |
| 2000 | 17.72 / 17.65 / 17.62 | 0.09 / 0.09 / 0.09 | 0.11 / 0.04 / 0.02 |
| 1700 | 16.60 / 16.55 / 16.56 | 0.12 / 0.11 / 0.12 | 0.11 / 0.04 / 0.02 |
| 1450 | 15.39 / 15.38 / 15.36 | 0.16 / 0.16 / 0.14 | 0.11 / 0.04 / 0.02 |
| 1200 | 13.76 / 13.72 / 13.70 | 0.23 / 0.22 / 0.20 | 0.11 / 0.04 / 0.02 |
| 1050 | 12.52 / 12.47 / 12.46 | 0.26 / 0.27 / 0.28 | 0.10 / 0.04 / 0.02 |
| 900 | 10.94 / 10.90 / 10.98 | 0.34 / 0.29 / 0.31 | 0.10 / 0.04 / 0.02 |
| 780 | 9.52 / 9.47 / 9.50 | 0.36 / 0.37 / 0.34 | 0.10 / 0.04 / 0.02 |
| 680 | 8.12 / 8.15 / 8.12 | 0.40 / 0.41 / 0.42 | 0.09 / 0.04 / 0.02 |
| 600 | 6.96 / 6.95 / 6.94 | 0.46 / 0.45 / 0.46 | 0.09 / 0.04 / 0.02 |
| 573 | 6.55 / 6.50 / 6.48 | 0.47 / 0.45 / 0.44 | 0.09 / 0.04 / 0.02 |
| 550 | 6.16 / 6.13 / 6.09 | 0.53 / 0.44 / 0.44 | 0.09 / 0.04 / 0.02 |
| 520 | 5.60 / 5.61 / 5.55 | 0.57 / 0.53 / 0.49 | 0.09 / 0.04 / 0.03 |
| 504 | 5.22 / 5.34 / 5.33 | 0.62 / 0.52 / 0.50 | 0.10 / 0.05 / 0.03 |
| 481 | 4.74 / 4.93 / 4.87 | 0.70 / 0.51 / 0.55 | 0.11 / 0.05 / 0.04 |
| 450 | 3.85 / 4.26 / 4.21 | 0.76 / 0.65 / 0.60 | 0.13 / 0.07 / 0.05 |
| 435 | 3.40 / 3.88 / 3.88 | 0.72 / 0.66 / 0.61 | 0.15 / 0.09 / 0.07 |
| 412 | 2.96 / 3.13 / 3.30 | 0.59 / 0.55 / 0.51 | 0.17 / 0.14 / 0.11 |
| 390 | 2.51 / 2.69 / 2.74 | 0.45 / 0.52 / 0.44 | 0.18 / 0.16 / 0.16 |
| 366 | 2.15 / 2.32 / 2.33 | 0.39 / 0.37 / 0.40 | 0.20 / 0.18 / 0.18 |
| 340 | 1.88 / 1.93 / 1.98 | 0.32 / 0.32 / 0.31 | 0.20 / 0.20 / 0.20 |
| 300 | 1.45 / 1.56 / 1.58 | 0.23 / 0.25 / 0.17 | 0.21 / 0.21 / 0.21 |
| 260 | 1.15 / 1.26 / 1.31 | 0.22 / 0.16 / 0.12 | 0.22 / 0.22 / 0.21 |
| 225 | 0.90 / 1.00 / 1.06 | 0.18 / 0.13 / 0.12 | 0.22 / 0.22 / 0.22 |
| 195 | 0.70 / 0.82 / 0.86 | 0.17 / 0.17 / 0.13 | 0.23 / 0.22 / 0.22 |
| 170 | 0.55 / 0.65 / 0.67 | 0.18 / 0.16 / 0.15 | 0.23 / 0.23 / 0.22 |
| 145 | 0.40 / 0.44 / 0.50 | 0.14 / 0.14 / 0.12 | 0.23 / 0.23 / 0.23 |
| 125 | 0.31 / 0.34 / 0.39 | 0.12 / 0.11 / 0.10 | 0.23 / 0.23 / 0.23 |
| 105 | 0.23 / 0.25 / 0.31 | 0.11 / 0.08 / 0.06 | 0.24 / 0.24 / 0.23 |
| 90 | 0.18 / 0.21 / 0.26 | 0.10 / 0.08 / 0.06 | 0.24 / 0.24 / 0.24 |
| 75 | 0.13 / 0.17 / 0.22 | 0.09 / 0.08 / 0.07 | 0.24 / 0.24 / 0.24 |
| 62 | 0.09 / 0.13 / 0.17 | 0.08 / 0.06 / 0.06 | 0.25 / 0.24 / 0.24 |
| 50 | 0.05 / 0.09 / 0.14 | 0.04 / 0.05 / 0.03 | 0.25 / 0.25 / 0.24 |
| 40 | 0.04 / 0.08 / 0.12 | 0.02 / 0.03 / 0.03 | 0.25 / 0.25 / 0.24 |
